# Thermoelectric transport: Ba5VSe4N2, polymorph S4

The nominal charges in Ba5VSe4N2 are Ba +2, V +4, Se -2 and N -3.

Seebeck coefficient from the bands alone at 300 K, by net doping, for S4 with a gap of 0.65 eV, in μV/K (VASP, r²SCAN+U without spin–orbit coupling; BoltzTraP2; ± is the largest change with a tenth of the k-points left out)
| State | Carriers | 10¹⁸ per cm³ | 10¹⁹ | 10²⁰ | 10¹⁹, with the rate following the density of states |
| --- | --- | --- | --- | --- | --- |
| S4 | holes (too heavy for band transport) | +645 | +447 ± 1 | +247 | +467 |
| S4 | electrons | −523 | −329 ± 1 | −153 | −241 |

Spins
U − J is 1.8 eV on V d, as fixed by matching HSE06's moment in this compound. The moments were started parallel, as in the lowest of the calculated orders, and the cell ended with 4.0 μB. That state is kept at every temperature. That parts the two spins' edges by over 1.2 eV for holes and 23 meV for electrons. Once heat disorders the moments both spins would count alike, which can double a band's effective density of states and add up to (k/e) ln 2 to the size of its Seebeck coefficient.

No power factor or zT
Neither is given for holes and electrons, since their scattering wasn't calculated.
